# Phonons of S41 in DFT: LiGaPdI4

Calculated with VASP (r²SCAN+rVV10) and phonopy.

## The displacements

| Run | Atom | Displacement (Å) | Energy above the undisplaced cell (meV) | Restoring force over displacement (eV/Å²) | Electronic steps |
| --- | --- | --- | --- | --- | --- |
| 1 | Li 1 | 0.0010 −0.0098 0.0174 | 0.10 | 0.520 | 18 |
| 2 | Li 1 | 0.0130 −0.0075 −0.0133 | 0.26 | 0.870 | 17 |
| 3 | Li 1 | 0.0136 0.0147 −0.0000 | 0.25 | 2.253 | 19 |
| 4 | Li 3 | 0.0010 −0.0098 0.0174 | 0.18 | 0.781 | 18 |
| 5 | Li 3 | 0.0130 −0.0075 −0.0133 | 0.19 | 1.245 | 15 |
| 6 | Li 3 | 0.0136 0.0147 −0.0000 | −0.06 | 0.164 | 18 |
| 7 | Ga 5 | 0.0010 −0.0098 0.0174 | 1.23 | 5.717 | 20 |
| 8 | Ga 5 | 0.0130 −0.0075 −0.0133 | 1.73 | 9.236 | 18 |
| 9 | Ga 5 | 0.0136 0.0147 −0.0000 | 1.63 | 8.247 | 21 |
| 10 | Ga 7 | 0.0010 −0.0098 0.0174 | 1.04 | 5.149 | 18 |
| 11 | Ga 7 | 0.0130 −0.0075 −0.0133 | 1.86 | 9.033 | 20 |
| 12 | Ga 7 | 0.0136 0.0147 −0.0000 | 1.72 | 8.771 | 19 |
| 13 | Pd 9 | 0.0010 −0.0098 0.0174 | 1.39 | 7.494 | 20 |
| 14 | Pd 9 | 0.0130 −0.0075 −0.0133 | 1.64 | 7.503 | 19 |
| 15 | Pd 9 | 0.0136 0.0147 −0.0000 | 1.68 | 8.266 | 15 |
| 16 | Pd 11 | 0.0010 −0.0098 0.0174 | 1.71 | 9.050 | 18 |
| 17 | Pd 11 | 0.0130 −0.0075 −0.0133 | 1.62 | 7.556 | 20 |
| 18 | Pd 11 | 0.0136 0.0147 −0.0000 | 1.44 | 6.803 | 20 |
| 19 | I 13 | 0.0010 −0.0098 0.0174 | 0.96 | 4.746 | 19 |
| 20 | I 13 | 0.0130 −0.0075 −0.0133 | 0.48 | 2.019 | 15 |
| 21 | I 13 | 0.0136 0.0147 −0.0000 | 0.65 | 3.279 | 18 |
| 22 | I 15 | 0.0010 −0.0098 0.0174 | 0.86 | 4.047 | 19 |
| 23 | I 15 | 0.0130 −0.0075 −0.0133 | 1.22 | 6.687 | 18 |
| 24 | I 15 | 0.0136 0.0147 −0.0000 | 0.54 | 3.115 | 18 |
| 25 | I 17 | 0.0010 −0.0098 0.0174 | 1.32 | 6.468 | 18 |
| 26 | I 17 | 0.0130 −0.0075 −0.0133 | 0.46 | 2.663 | 20 |
| 27 | I 17 | 0.0136 0.0147 −0.0000 | 0.41 | 1.849 | 18 |
| 28 | I 19 | 0.0010 −0.0098 0.0174 | 0.43 | 3.020 | 17 |
| 29 | I 19 | 0.0130 −0.0075 −0.0133 | 0.89 | 3.819 | 19 |
| 30 | I 19 | 0.0136 0.0147 −0.0000 | 0.67 | 3.453 | 20 |
| 31 | I 21 | 0.0010 −0.0098 0.0174 | 1.09 | 5.113 | 18 |
| 32 | I 21 | 0.0130 −0.0075 −0.0133 | 0.55 | 2.881 | 20 |
| 33 | I 21 | 0.0136 0.0147 −0.0000 | 0.55 | 2.880 | 19 |
| 34 | I 23 | 0.0010 −0.0098 0.0174 | 0.52 | 2.973 | 20 |
| 35 | I 23 | 0.0130 −0.0075 −0.0133 | 0.75 | 3.647 | 20 |
| 36 | I 23 | 0.0136 0.0147 −0.0000 | 0.64 | 3.399 | 17 |
| 37 | I 25 | 0.0010 −0.0098 0.0174 | 0.73 | 2.653 | 18 |
| 38 | I 25 | 0.0130 −0.0075 −0.0133 | 1.06 | 6.263 | 18 |
| 39 | I 25 | 0.0136 0.0147 −0.0000 | 0.83 | 4.187 | 18 |
| 40 | I 27 | 0.0010 −0.0098 0.0174 | 0.66 | 3.257 | 20 |
| 41 | I 27 | 0.0130 −0.0075 −0.0133 | 0.52 | 2.406 | 20 |
| 42 | I 27 | 0.0136 0.0147 −0.0000 | 0.90 | 4.178 | 20 |
| 43 | Li 1 | −0.0010 0.0098 −0.0174 | 0.19 | 1.434 | 19 |
| 44 | Li 1 | −0.0130 0.0075 0.0133 | 0.25 | 1.236 | 18 |
| 45 | Li 1 | −0.0136 −0.0147 0.0000 | −0.01 | 0.247 | 18 |
| 46 | Li 3 | −0.0010 0.0098 −0.0174 | 0.13 | 1.227 | 19 |
| 47 | Li 3 | −0.0130 0.0075 0.0133 | 0.35 | 1.024 | 20 |
| 48 | Li 3 | −0.0136 −0.0147 0.0000 | 0.24 | 1.826 | 20 |
| 49 | Ga 5 | −0.0010 0.0098 −0.0174 | 1.09 | 5.795 | 19 |
| 50 | Ga 5 | −0.0130 0.0075 0.0133 | 1.97 | 9.246 | 19 |
| 51 | Ga 5 | −0.0136 −0.0147 0.0000 | 1.64 | 8.182 | 18 |
| 52 | Ga 7 | −0.0010 0.0098 −0.0174 | 1.02 | 5.107 | 20 |
| 53 | Ga 7 | −0.0130 0.0075 0.0133 | 1.77 | 9.308 | 18 |
| 54 | Ga 7 | −0.0136 −0.0147 0.0000 | 1.67 | 8.043 | 20 |
| 55 | Pd 9 | −0.0010 0.0098 −0.0174 | 1.56 | 7.262 | 19 |
| 56 | Pd 9 | −0.0130 0.0075 0.0133 | 1.39 | 7.663 | 20 |
| 57 | Pd 9 | −0.0136 −0.0147 0.0000 | 1.66 | 8.663 | 15 |
| 58 | Pd 11 | −0.0010 0.0098 −0.0174 | 1.81 | 8.561 | 20 |
| 59 | Pd 11 | −0.0130 0.0075 0.0133 | 1.41 | 7.611 | 20 |
| 60 | Pd 11 | −0.0136 −0.0147 0.0000 | 1.32 | 6.967 | 20 |
| 61 | I 13 | −0.0010 0.0098 −0.0174 | 0.90 | 4.573 | 19 |
| 62 | I 13 | −0.0130 0.0075 0.0133 | 0.32 | 2.083 | 18 |
| 63 | I 13 | −0.0136 −0.0147 0.0000 | 0.65 | 3.235 | 19 |
| 64 | I 15 | −0.0010 0.0098 −0.0174 | 0.78 | 4.161 | 18 |
| 65 | I 15 | −0.0130 0.0075 0.0133 | 1.37 | 6.284 | 18 |
| 66 | I 15 | −0.0136 −0.0147 0.0000 | 0.69 | 3.135 | 15 |
| 67 | I 17 | −0.0010 0.0098 −0.0174 | 1.33 | 6.804 | 20 |
| 68 | I 17 | −0.0130 0.0075 0.0133 | 0.60 | 2.635 | 19 |
| 69 | I 17 | −0.0136 −0.0147 0.0000 | 0.32 | 1.823 | 18 |
| 70 | I 19 | −0.0010 0.0098 −0.0174 | 0.76 | 2.934 | 20 |
| 71 | I 19 | −0.0130 0.0075 0.0133 | 0.67 | 3.996 | 20 |
| 72 | I 19 | −0.0136 −0.0147 0.0000 | 0.74 | 3.600 | 19 |
| 73 | I 21 | −0.0010 0.0098 −0.0174 | 1.00 | 5.373 | 20 |
| 74 | I 21 | −0.0130 0.0075 0.0133 | 0.60 | 2.857 | 18 |
| 75 | I 21 | −0.0136 −0.0147 0.0000 | 0.61 | 2.983 | 19 |
| 76 | I 23 | −0.0010 0.0098 −0.0174 | 0.65 | 2.870 | 20 |
| 77 | I 23 | −0.0130 0.0075 0.0133 | 0.75 | 3.830 | 19 |
| 78 | I 23 | −0.0136 −0.0147 0.0000 | 0.74 | 3.535 | 19 |
| 79 | I 25 | −0.0010 0.0098 −0.0174 | 0.34 | 2.670 | 20 |
| 80 | I 25 | −0.0130 0.0075 0.0133 | 1.36 | 5.959 | 15 |
| 81 | I 25 | −0.0136 −0.0147 0.0000 | 0.83 | 4.130 | 19 |
| 82 | I 27 | −0.0010 0.0098 −0.0174 | 0.64 | 3.224 | 19 |
| 83 | I 27 | −0.0130 0.0075 0.0133 | 0.46 | 2.480 | 20 |
| 84 | I 27 | −0.0136 −0.0147 0.0000 | 0.75 | 4.074 | 20 |

## The run that the report quotes

```
DAV:  12    -0.553076543679E+03    0.13157E-03   -0.14441E-05  3504   0.181E-02    0.460E-01
DAV:  13    -0.553076205249E+03    0.33843E-03   -0.18118E-05  4144   0.324E-02    0.916E-02
DAV:  14    -0.553076158533E+03    0.46716E-04   -0.61762E-06  3032   0.120E-02    0.296E-02
DAV:  15    -0.553076159453E+03   -0.92002E-06   -0.55437E-07  1832   0.457E-03    0.299E-02
DAV:  16    -0.553076142137E+03    0.17316E-04   -0.24720E-07  1792   0.434E-03    0.105E-02
DAV:  17    -0.553076133146E+03    0.89910E-05   -0.31139E-07  1792   0.263E-03    0.170E-03
DAV:  18    -0.553076133336E+03   -0.19009E-06   -0.17194E-07  1784   0.352E-03
   1 F= -.55307613E+03 E0= -.55307613E+03  d E =-.590192E-33
```

```
  FREE ENERGIE OF THE ION-ELECTRON SYSTEM (eV)
  ---------------------------------------------------
  free  energy   TOTEN  =      -553.07613334 eV

  energy  without entropy=     -553.07613334  energy(sigma->0) =     -553.07613334
 POSITION                                       TOTAL-FORCE (eV/Angst)
 -----------------------------------------------------------------------------------
      3.68443      2.86151      0.04839        -0.000285      0.005119      0.000062
     11.14334      2.86088      0.03559         0.000657      0.005124     -0.000840
     11.13304     -1.12653      0.03418         0.000228     -0.005630     -0.004523
      3.67414     -1.12590      0.04698         0.000915     -0.006278     -0.004395
      6.79414     -3.18165     -0.19962         0.003353     -0.001609     -0.005613
      6.79504      4.91602     -0.19668         0.010673     -0.025587     -0.008287
      7.42162      0.86642      0.73693        -0.032767     -0.066748      0.037702
      6.99297     -3.17297     -6.43472        -0.001018      0.004814      0.004044
      8.14332      6.95498     -0.51608        -0.002655     -0.006144      0.002908
      8.14242     -1.14269     -0.51902        -0.005460     -0.002935      0.005953
      8.14459      2.86722     -0.49918        -0.025226      0.091368     -0.150444
      8.14266     -5.22060     -0.51950        -0.004138     -0.001115      0.004296
      5.86587     -1.16130     -1.92620        -0.002663      0.004520      0.001164
      6.29452      2.87809      5.24545        -0.004190      0.005903     -0.000134
     12.04906      0.87604     -5.48705         0.004015      0.001193      0.000078
      5.01791     -3.18160      1.69445         0.006619      0.000192     -0.001433
      8.88839     -1.14320      2.04550        -0.001731     -0.000817     -0.003094
      1.42949     -1.14257      2.05830        -0.000460     -0.003098     -0.001409
      9.75076      4.91585     -1.72772        -0.016524     -0.015039      0.024428
      9.74986     -3.18182     -1.73066         0.000897      0.000070      0.008819
      8.46131     -1.16549     -5.12416        -0.000738      0.001471     -0.001857
      8.88996      2.87391      2.04748         0.027719      0.016110      0.077455
      9.77747      0.86769     -1.73886         0.003672     -0.002041      0.004752
      2.74632     -3.18995      5.44265         0.000776     -0.001720      0.004015
     12.50707      0.86644      1.75704         0.002417     -0.001354     -0.010896
      5.04817      0.86707      1.76984         0.000838     -0.004432     -0.008922
      5.86691     -5.20143     -1.92800        -0.003217     -0.000709     -0.000916
      5.86781      2.89623     -1.92506         0.038291      0.009375      0.027086
 -----------------------------------------------------------------------------------
    total drift:                               -0.003392      0.002054     -0.007559
```

## Frequencies at the wave vectors that the supercell holds, in THz

(0.500, 0.500, 0.500): 1.04 1.10 1.12 1.16 1.25 1.36 1.47 1.50 1.62 1.75 1.80 1.86 1.92 2.01 2.06 2.17 2.18 2.26 2.28 2.37 2.73 2.74 2.84 2.91 3.39 3.47 3.94 3.96 4.29 4.32 5.09 5.12 5.42 5.47 5.84 6.02 6.36 6.64 7.02 7.07 7.34 7.48

Further known sources of error: the PAW files or their frozen cores; the phonons' missing dipole–dipole term.
